# More states and competing phases in DFT: Cs7K6Rb7Tl7N9

DFT here is VASP in r²SCAN+rVV10.

S492, as DFT relaxed it:
P1; a 8.758, b 8.807, c 22.667, α 86.1, β 87.2, γ 87.9
Cs 0.931 0.716 0.242
Cs 0.238 0.143 0.964
Cs 0.222 0.558 0.107
Cs 0.499 0.949 0.135
Cs 0.953 0.168 0.133
Cs 0.512 0.375 0.234
Cs 0.516 0.952 0.350
K 0.468 0.272 0.775
K 0.732 0.096 0.943
K 0.044 0.920 0.758
K 0.576 0.768 0.778
K 0.673 0.420 0.442
K 0.241 0.669 0.924
Rb 0.831 0.863 0.542
Rb 0.845 0.342 0.623
Rb 0.323 0.612 0.612
Rb 0.329 0.114 0.566
Rb 0.169 0.519 0.402
Rb 0.048 0.077 0.341
Rb 0.964 0.417 0.811
Tl 0.562 0.361 0.040
Tl 0.846 0.747 0.890
Tl 0.936 0.809 0.025
Tl 0.595 0.718 0.995
Tl 0.597 0.469 0.901
Tl 0.893 0.463 0.984
Tl 0.758 0.573 0.110
N 0.807 0.061 0.263
N 0.309 0.090 0.251
N 0.319 0.703 0.222
N 0.713 0.040 0.230
N 0.122 0.395 0.278
N 0.074 0.359 0.235
N 0.219 0.096 0.216
N 0.276 0.740 0.269
N 0.230 0.776 0.316
Cs has 0 to 7 N at 3.08–3.68 Å; Rb has 0 to 6 N at 2.84–3.34 Å; N–N contacts of 1.15–1.18 Å.

The relaxation of S492 on the coarser k-mesh, printed by the script:
step   energy/eV  volume/Å³  force/(eV/Å)  pressure/GPa  cycles
   1  -796.99251   1690.522        2.2634         0.174      34
   2  -797.00301   1724.556        2.2375          0.05      28
   3  -797.09658   1723.831        2.8757        -0.123      25
   4  -797.09619   1723.831        2.7913        -0.104       5
   5  -797.08914   1758.536        2.7524        -0.208      26
   6  -797.24793   1727.569        2.9757        -0.134      37
   7  -797.38181   1732.093        1.0858         -0.02      33
   8  -797.44802   1741.498        0.7147         -0.05      26
   9  -797.46764   1750.481        0.7781        -0.046      44
  10  -797.46241   1750.039        0.7787        -0.136      24
  11  -797.48418   1739.366        0.1488        -0.005      39
  12  -797.48313   1735.882        0.7361        -0.031      40
  13  -797.48568   1738.716        0.7727        -0.031      31
  14  -797.44121   1739.375         1.833        -0.069      31
  15  -797.49131   1737.237        0.4541        -0.024      31
  16  -797.49434   1731.688        0.2997         0.008      39
  17  -797.49672   1737.546        0.1646        -0.028      33
  18   -797.4974   1736.093        0.0826        -0.004      40
  19  -797.49784   1738.808         0.066        -0.016      37
  20  -797.49806   1739.597        0.0738        -0.014      51
  21  -797.49826   1739.889        0.0429        -0.014      33
  22  -797.49829   1741.077        0.0377        -0.024      31

VASP's OSZICAR for S492, on the final 4×4×2 k-mesh:
       N       E                     dE             d eps       ncg     rms          rms(c)
DAV:   1    -0.838213934832E+03   -0.83821E+03   -0.13692E+02 12558   0.296E+01    0.654E+01
DAV:   2    -0.816650661217E+03    0.21563E+02   -0.17956E+02 14436   0.354E+01    0.298E+01
DAV:   3    -0.811658741814E+03    0.49919E+01   -0.96935E+01 13728   0.266E+01    0.406E+01
DAV:   4    -0.799227246178E+03    0.12431E+02   -0.67558E+01 14100   0.205E+01    0.184E+01
DAV:   5    -0.799704577895E+03   -0.47733E+00   -0.39730E+01 13908   0.972E+00    0.163E+01
DAV:   6    -0.800234810377E+03   -0.53023E+00   -0.32463E+01 14232   0.629E+00    0.161E+01
DAV:   7    -0.797601221786E+03    0.26336E+01   -0.16637E+01 13128   0.580E+00    0.739E+00
DAV:   8    -0.798434556761E+03   -0.83333E+00   -0.78645E+00 14244   0.400E+00    0.110E+01
DAV:   9    -0.798056254543E+03    0.37830E+00   -0.26544E+01 12792   0.528E+00    0.425E+00
DAV:  10    -0.798040518508E+03    0.15736E-01   -0.69349E-01 11940   0.202E+00    0.388E+00
DAV:  11    -0.797926580869E+03    0.11394E+00   -0.13441E-01 14664   0.971E-01    0.383E+00
DAV:  12    -0.797848559294E+03    0.78022E-01   -0.35807E-02 13980   0.531E-01    0.347E+00
DAV:  13    -0.797789823331E+03    0.58736E-01   -0.21472E-02 14724   0.466E-01    0.304E+00
DAV:  14    -0.797593881129E+03    0.19594E+00   -0.24350E-01 13332   0.832E-01    0.283E+00
DAV:  15    -0.797593735719E+03    0.14541E-03   -0.32481E-02 11748   0.394E-01    0.246E+00
DAV:  16    -0.797593039012E+03    0.69671E-03   -0.23268E-03 14124   0.139E-01    0.243E+00
DAV:  17    -0.797591347437E+03    0.16916E-02   -0.36211E-04 13296   0.533E-02    0.250E+00
DAV:  18    -0.797595726923E+03   -0.43795E-02   -0.44911E-04 10668   0.666E-02    0.287E+00
DAV:  19    -0.797539850515E+03    0.55876E-01   -0.15481E-01 12672   0.763E-01    0.162E+00
DAV:  20    -0.797538789221E+03    0.10613E-02   -0.20624E-02 10080   0.316E-01    0.159E+00
DAV:  21    -0.797539803985E+03   -0.10148E-02   -0.19427E-03 13872   0.118E-01    0.233E+00
DAV:  22    -0.797537621018E+03    0.21830E-02   -0.27280E-03 11952   0.122E-01    0.209E+00
DAV:  23    -0.797533808308E+03    0.38127E-02   -0.12913E-02 13008   0.161E-01    0.228E+00
DAV:  24    -0.797534033078E+03   -0.22477E-03   -0.42472E-03 12996   0.112E-01    0.214E+00
DAV:  25    -0.797533688613E+03    0.34446E-03   -0.59991E-04 12348   0.546E-02    0.191E+00
DAV:  26    -0.797533922975E+03   -0.23436E-03   -0.28049E-04  9888   0.343E-02    0.170E+00
DAV:  27    -0.797533706396E+03    0.21658E-03   -0.18141E-04 10956   0.228E-02    0.139E+00
DAV:  28    -0.797533952527E+03   -0.24613E-03   -0.42842E-04 12528   0.539E-02    0.743E-01
DAV:  29    -0.797533557033E+03    0.39549E-03   -0.29833E-03 12180   0.545E-02    0.373E-01
DAV:  30    -0.797533622933E+03   -0.65900E-04   -0.15942E-04 10392   0.369E-02    0.358E-01
DAV:  31    -0.797533633348E+03   -0.10415E-04   -0.22896E-05  8472   0.154E-02
   1 F= -.79753363E+03 E0= -.79748125E+03  d E =-.104762E+00
